# Searches of neighbouring compositions: Na8Li7Ga7Cu8Br30

DFT here is VASP in r²SCAN+rVV10. “The potential” is a learned interatomic potential.

Na2GaCuBr4, as DFT relaxed it:
Cm; a 13.668, b 4.121, c 14.464, α 90.0, β 97.6, γ 90.0
Na 2a 0.593 0.500 0.681
Na 2a 0.858 0.500 0.569
Na 2a 0.605 0.000 0.440
Na 2a 0.845 0.000 0.809
Ga 2a 0.843 0.000 0.267
Ga 2a 0.609 0.000 0.983
Cu 2a 0.839 0.500 0.003
Cu 2a 0.613 0.500 0.247
Br 2a 0.478 0.500 0.495
Br 2a 0.725 0.000 0.625
Br 2a 0.973 0.500 0.755
Br 2a 0.710 0.500 0.865
Br 2a 0.932 0.000 0.009
Br 2a 0.726 0.500 0.125
Br 2a 0.519 0.000 0.240
Br 2a 0.741 0.500 0.384
Na has 6 Br at 2.88–2.98 Å; Ga has 7 Br at 3.11–3.57 Å; Cu has 4 Br at 2.42–2.49 Å.

The relaxation of Na2GaCuBr4 on the coarser k-mesh, printed by the script:
step   energy/eV  volume/Å³  force/(eV/Å)  pressure/GPa  cycles
   1  -178.14172    409.597        0.1081         -0.46      29
   2  -178.14674    401.456        0.1079         0.042      21
   3   -178.1574    403.807        0.0135         0.038      12

VASP's OSZICAR for Na2GaCuBr4, on the final 6×4×2 k-mesh:
       N       E                     dE             d eps       ncg     rms          rms(c)
DAV:   1    -0.178166173740E+03   -0.17817E+03   -0.16198E-03  5424   0.345E-02    0.738E-01
DAV:   2    -0.178166156235E+03    0.17505E-04   -0.18850E-05  4680   0.142E-02    0.700E-01
DAV:   3    -0.178165840850E+03    0.31539E-03   -0.14670E-04  7592   0.804E-02    0.178E-01
DAV:   4    -0.178165895428E+03   -0.54578E-04   -0.16331E-05  5400   0.355E-02    0.240E-02
DAV:   5    -0.178165915944E+03   -0.20516E-04   -0.79510E-06  4216   0.303E-02    0.434E-02
DAV:   6    -0.178165902463E+03    0.13481E-04   -0.25727E-06  3456   0.734E-03    0.169E-02
DAV:   7    -0.178165890063E+03    0.12400E-04   -0.80162E-07  3224   0.722E-03    0.122E-02
DAV:   8    -0.178165889171E+03    0.89200E-06   -0.50467E-07  3176   0.744E-03
   1 F= -.17816589E+03 E0= -.17816589E+03  d E =-.582261E-16

GaCuBr2, as DFT relaxed it:
P-1; a 3.767, b 6.328, c 8.832, α 86.9, β 77.8, γ 72.8
Ga 2i 0.295 0.209 0.701
Cu 2i 0.458 0.159 0.425
Br 2i 0.311 0.775 0.102
Br 2i 0.076 0.654 0.695
Ga has 3 Br at 2.54–2.69 Å; Cu has 2 Br at 2.43 Å; Ga–Cu contacts of 2.40 Å; Cu–Cu contacts of 2.33 Å.

The relaxation of GaCuBr2 on the coarser k-mesh, printed by the script:
step  energy/eV  volume/Å³  force/(eV/Å)  pressure/GPa  cycles
   1  -99.45341     195.41         0.291        -0.177      22
   2   -99.4517     199.34         0.302         -0.56      11
   3  -99.47043    196.352        0.0245         0.083      14
   4  -99.47092    196.529        0.0033         0.034      17

VASP's OSZICAR for GaCuBr2, on the final 7×4×3 k-mesh:
       N       E                     dE             d eps       ncg     rms          rms(c)
DAV:   1    -0.997445198279E+02   -0.99745E+02   -0.33762E+00  6716   0.217E+01    0.631E+00
DAV:   2    -0.995680468154E+02    0.17647E+00   -0.31377E+00  5832   0.348E+01    0.413E+00
DAV:   3    -0.994615500747E+02    0.10650E+00   -0.63125E-01  6576   0.119E+01    0.166E+00
DAV:   4    -0.994716618003E+02   -0.10112E-01   -0.94595E-02  7608   0.145E+00    0.256E+00
DAV:   5    -0.994671411725E+02    0.45206E-02   -0.11340E-02  6376   0.595E-01    0.453E+00
DAV:   6    -0.994733264656E+02   -0.61853E-02   -0.15766E-02  8408   0.459E-01    0.250E+00
DAV:   7    -0.994736356561E+02   -0.30919E-03   -0.19219E-03  7220   0.187E-01    0.226E+00
DAV:   8    -0.994736862555E+02   -0.50599E-04   -0.42850E-04  8332   0.605E-02    0.241E+00
DAV:   9    -0.994736051536E+02    0.81102E-04   -0.63971E-05  6376   0.483E-02    0.269E+00
DAV:  10    -0.994729815848E+02    0.62357E-03   -0.19346E-03  8876   0.165E-01    0.959E-01
DAV:  11    -0.994729874294E+02   -0.58446E-05   -0.49251E-05  5428   0.467E-02    0.101E+00
DAV:  12    -0.994724280344E+02    0.55940E-03   -0.59044E-05  8296   0.424E-02    0.241E-01
DAV:  13    -0.994720967525E+02    0.33128E-03   -0.36188E-05  7172   0.350E-02    0.282E-01
DAV:  14    -0.994721194096E+02   -0.22657E-04   -0.35788E-06  4640   0.134E-02    0.218E-01
DAV:  15    -0.994722180125E+02   -0.98603E-04   -0.38711E-06  4916   0.100E-02    0.248E-02
DAV:  16    -0.994722021221E+02    0.15890E-04   -0.88793E-07  3640   0.703E-03    0.517E-02
DAV:  17    -0.994722093101E+02   -0.71881E-05   -0.34906E-07  3692   0.440E-03    0.389E-02
DAV:  18    -0.994722185160E+02   -0.92059E-05   -0.24731E-07  3740   0.341E-03    0.225E-02
DAV:  19    -0.994722263378E+02   -0.78218E-05   -0.22162E-07  3692   0.298E-03    0.809E-03
DAV:  20    -0.994722280572E+02   -0.17194E-05   -0.18565E-07  3692   0.271E-03
   1 F= -.99472228E+02 E0= -.99472228E+02  d E =-.244505E-13

Na4Ga3Cu4Br11, as DFT relaxed it:
P1; a 7.819, b 9.254, c 9.625, α 103.1, β 110.2, γ 107.9
Na 0.769 0.468 0.463
Na 0.764 0.137 0.094
Na 0.635 0.620 0.976
Na 0.209 0.943 0.928
Ga 0.802 0.101 0.649
Ga 0.253 0.713 0.287
Ga 0.446 0.179 0.633
Cu 0.465 0.005 0.415
Cu 0.466 0.888 0.597
Cu 0.670 0.845 0.431
Cu 0.154 0.918 0.449
Br 0.867 0.935 0.263
Br 0.471 0.822 0.817
Br 0.491 0.143 0.244
Br 0.999 0.155 0.929
Br 0.522 0.449 0.623
Br 0.047 0.665 0.008
Br 0.495 0.261 0.907
Br 0.462 0.565 0.225
Br 0.970 0.816 0.597
Br 0.030 0.332 0.638
Br 0.024 0.480 0.307
Na has 6 Br at 2.80–3.20 Å; Ga has 2 or 3 Br at 2.38–2.56 Å; Cu has 1 to 3 Br at 2.33–2.68 Å; Cu–Cu contacts of 2.25–2.49 Å.

The relaxation of Na4Ga3Cu4Br11 on the coarser k-mesh, printed by the script:
step   energy/eV  volume/Å³  force/(eV/Å)  pressure/GPa  cycles
   1  -252.94033    581.102        0.4282        -0.237      21
   2  -252.93505    569.556        0.4247         0.194      15
   3  -252.98594    576.642        0.0903         0.056      16
   4  -252.98844    577.047        0.0327         0.018      16

VASP's OSZICAR for Na4Ga3Cu4Br11, on the final 4×3×3 k-mesh:
       N       E                     dE             d eps       ncg     rms          rms(c)
DAV:   1    -0.253546002786E+03   -0.25355E+03   -0.77047E+00  6420   0.230E+01    0.911E+00
DAV:   2    -0.253121359454E+03    0.42464E+00   -0.56564E+00  5656   0.369E+01    0.566E+00
DAV:   3    -0.252969941975E+03    0.15142E+00   -0.12410E+00  6884   0.121E+01    0.221E+00
DAV:   4    -0.252994903773E+03   -0.24962E-01   -0.28944E-01  7816   0.484E+00    0.323E+00
DAV:   5    -0.252999568154E+03   -0.46644E-02   -0.44909E-02  7288   0.858E-01    0.343E+00
DAV:   6    -0.253015174344E+03   -0.15606E-01   -0.19261E-02  6904   0.229E+00    0.428E+00
DAV:   7    -0.253027165313E+03   -0.11991E-01   -0.26331E-02  7912   0.131E+00    0.561E+00
DAV:   8    -0.252988189538E+03    0.38976E-01   -0.28179E-01  6808   0.758E+00    0.339E+00
DAV:   9    -0.253073496873E+03   -0.85307E-01   -0.49942E-01  8460   0.807E+00    0.880E+00
DAV:  10    -0.253049537560E+03    0.23959E-01   -0.83521E-02  6784   0.219E+00    0.742E+00
DAV:  11    -0.253046315759E+03    0.32218E-02   -0.57266E-03  7452   0.443E-01    0.752E+00
DAV:  12    -0.253045865589E+03    0.45017E-03   -0.75320E-04  7568   0.154E-01    0.746E+00
DAV:  13    -0.253016372545E+03    0.29493E-01   -0.23395E-02  6924   0.235E+00    0.543E+00
DAV:  14    -0.252997536903E+03    0.18836E-01   -0.54496E-02  8416   0.243E+00    0.340E+00
DAV:  15    -0.252998949788E+03   -0.14129E-02   -0.78769E-03  6004   0.349E-01    0.318E+00
DAV:  16    -0.252999463643E+03   -0.51386E-03   -0.54737E-04  8788   0.728E-02    0.304E+00
DAV:  17    -0.253002123147E+03   -0.26595E-02   -0.71468E-04  6152   0.425E-01    0.304E+00
DAV:  18    -0.253004276338E+03   -0.21532E-02   -0.10700E-03  8084   0.314E-01    0.338E+00
DAV:  19    -0.253000056026E+03    0.42203E-02   -0.29126E-03  7420   0.768E-01    0.216E+00
DAV:  20    -0.252995123139E+03    0.49329E-02   -0.11106E-02  8172   0.123E+00    0.976E-01
DAV:  21    -0.252995374296E+03   -0.25116E-03   -0.23278E-03  5884   0.183E-01    0.965E-01
DAV:  22    -0.252995654137E+03   -0.27984E-03   -0.37645E-04  8784   0.146E-01    0.110E+00
DAV:  23    -0.252995662091E+03   -0.79542E-05   -0.67425E-05  6184   0.418E-02    0.115E+00
DAV:  24    -0.252995031053E+03    0.63104E-03   -0.99051E-04  7408   0.483E-01    0.166E+00
DAV:  25    -0.252994996703E+03    0.34350E-04   -0.11135E-03  8120   0.256E-01    0.215E+00
DAV:  26    -0.252994912198E+03    0.84505E-04   -0.12574E-04  5816   0.594E-02    0.207E+00
DAV:  27    -0.252994895635E+03    0.16562E-04   -0.43834E-05  5908   0.893E-02    0.222E+00
DAV:  28    -0.252994626902E+03    0.26873E-03   -0.10030E-04  6076   0.134E-01    0.174E+00
DAV:  29    -0.252993433714E+03    0.11932E-02   -0.47359E-04  7640   0.186E-01    0.705E-01
DAV:  30    -0.252993378169E+03    0.55545E-04   -0.16920E-04  6928   0.482E-02    0.584E-01
DAV:  31    -0.252993228220E+03    0.14995E-03   -0.68347E-05  5220   0.117E-01    0.545E-01
DAV:  32    -0.252992237041E+03    0.99118E-03   -0.23600E-03  5744   0.677E-01    0.204E-01
DAV:  33    -0.252992208705E+03    0.28336E-04   -0.87858E-04  7304   0.127E-01    0.252E-01
DAV:  34    -0.252992301728E+03   -0.93023E-04   -0.32544E-05  5712   0.354E-02    0.230E-01
DAV:  35    -0.252992321961E+03   -0.20232E-04   -0.39795E-06  3784   0.243E-02    0.210E-01
DAV:  36    -0.252992327124E+03   -0.51638E-05   -0.14101E-05  4032   0.538E-02
   1 F= -.25299233E+03 E0= -.25299233E+03  d E =-.680590E-17

NaGaCuBr3, as DFT relaxed it:
P21/c; a 9.114, b 8.575, c 8.250, α 90.0, β 101.1, γ 90.0
Na 4e 0.471 0.745 0.985
Ga 4e 0.847 0.518 0.769
Cu 4e 0.005 0.635 0.014
Br 4e 0.786 0.726 0.121
Br 4e 0.169 0.853 0.000
Br 4e 0.557 0.487 0.764
Na has 6 Br at 2.89–3.24 Å; Ga has 3 Br at 2.52–2.65 Å; Cu has 2 Br at 2.40–2.45 Å; Cu–Cu contacts of 2.34 Å; Ga–Cu contacts of 2.41 Å.

The relaxation of NaGaCuBr3 on the coarser k-mesh, printed by the script:
step   energy/eV  volume/Å³  force/(eV/Å)  pressure/GPa  cycles
   1  -278.29526     636.08        0.3145        -0.249      24
   2  -278.28073    623.434        0.3136         0.008      17
   3   -278.3367    631.222        0.0233         0.117      22
   4  -278.33771     632.78        0.0062        -0.005      12

VASP's OSZICAR for NaGaCuBr3, on the final 3×3×3 k-mesh:
       N       E                     dE             d eps       ncg     rms          rms(c)
DAV:   1    -0.278579521465E+03   -0.27858E+03   -0.58695E+00  3488   0.134E+01    0.643E+00
DAV:   2    -0.278404932386E+03    0.17459E+00   -0.31951E+00  3384   0.223E+01    0.427E+00
DAV:   3    -0.278326334582E+03    0.78598E-01   -0.66381E-01  4104   0.762E+00    0.220E+00
DAV:   4    -0.278344795283E+03   -0.18461E-01   -0.20099E-01  4824   0.198E+00    0.321E+00
DAV:   5    -0.278342633038E+03    0.21622E-02   -0.31679E-02  3480   0.701E-01    0.579E+00
DAV:   6    -0.278344801285E+03   -0.21682E-02   -0.43135E-02  4848   0.161E+00    0.323E+00
DAV:   7    -0.278346127831E+03   -0.13265E-02   -0.12199E-02  4176   0.292E-01    0.325E+00
DAV:   8    -0.278346381092E+03   -0.25326E-03   -0.24267E-03  4688   0.964E-02    0.374E+00
DAV:   9    -0.278346391253E+03   -0.10161E-04   -0.39979E-04  3720   0.599E-02    0.380E+00
DAV:  10    -0.278346418864E+03   -0.27611E-04   -0.64222E-04  4488   0.716E-02    0.381E+00
DAV:  11    -0.278346440666E+03   -0.21802E-04   -0.14805E-04  3352   0.395E-02    0.377E+00
DAV:  12    -0.278346449158E+03   -0.84925E-05   -0.20401E-05  2928   0.139E-02    0.379E+00
DAV:  13    -0.278346428847E+03    0.20311E-04   -0.33590E-06  2160   0.103E-02    0.385E+00
DAV:  14    -0.278346408283E+03    0.20564E-04   -0.16591E-03  4920   0.139E-01    0.289E+00
DAV:  15    -0.278346296768E+03    0.11152E-03   -0.12832E-04  3456   0.361E-02    0.266E+00
DAV:  16    -0.278345928461E+03    0.36831E-03   -0.19836E-04  3912   0.371E-02    0.229E+00
DAV:  17    -0.278345096975E+03    0.83149E-03   -0.17690E-04  4944   0.358E-02    0.142E+00
DAV:  18    -0.278344932400E+03    0.16457E-03   -0.19895E-05  2536   0.224E-02    0.125E+00
DAV:  19    -0.278344427468E+03    0.50493E-03   -0.52496E-05  3952   0.225E-02    0.723E-01
DAV:  20    -0.278344187846E+03    0.23962E-03   -0.22198E-05  2816   0.363E-02    0.512E-01
DAV:  21    -0.278343852888E+03    0.33496E-03   -0.92077E-05  4168   0.499E-02    0.169E-01
DAV:  22    -0.278343714560E+03    0.13833E-03   -0.26267E-05  2968   0.284E-02    0.455E-02
DAV:  23    -0.278343772889E+03   -0.58329E-04   -0.15207E-05  2520   0.188E-02    0.105E-01
DAV:  24    -0.278343771255E+03    0.16339E-05   -0.68580E-06  2144   0.150E-02
   1 F= -.27834377E+03 E0= -.27834377E+03  d E =-.244588E-15

GaCuBr4, as DFT relaxed it:
I-4; a 5.603, b 5.603, c 10.666, α 90.0, β 90.0, γ 90.0
Ga 2d 0.500 0.000 0.250
Cu 2b 0.500 0.500 0.000
Br 8g 0.751 0.238 0.125
Ga has 4 Br at 2.35 Å; Cu has 4 Br at 2.43 Å.

The relaxation of GaCuBr4 on the coarser k-mesh, printed by the script:
step  energy/eV  volume/Å³  force/(eV/Å)  pressure/GPa  cycles
   1  -78.28132    179.529        0.0397        -0.681      19
   2  -78.29578    175.957        0.0407        -0.447      11
   3  -78.31577    168.811        0.0285        -0.095      12
   4  -78.31622    166.645        0.0054         0.081      12
   5  -78.31653    167.409        0.0019         0.006      11

VASP's OSZICAR for GaCuBr4, on the final 5×5×5 k-mesh:
       N       E                     dE             d eps       ncg     rms          rms(c)
DAV:   1    -0.787681657718E+02   -0.78768E+02   -0.45602E+00  2256   0.259E+01    0.765E+00
DAV:   2    -0.783845259699E+02    0.38364E+00   -0.41623E+00  2232   0.495E+01    0.431E+00
DAV:   3    -0.783134315100E+02    0.71094E-01   -0.82080E-01  2280   0.111E+01    0.165E+00
DAV:   4    -0.783172593488E+02   -0.38278E-02   -0.39404E-02  2632   0.173E+00    0.103E+00
DAV:   5    -0.783180036675E+02   -0.74432E-03   -0.15257E-02  2984   0.840E-01    0.103E+00
DAV:   6    -0.783179579752E+02    0.45692E-04   -0.11053E-03  2040   0.216E-01    0.168E+00
DAV:   7    -0.783174144337E+02    0.54354E-03   -0.59369E-04  2592   0.366E-01    0.597E-01
DAV:   8    -0.783170810580E+02    0.33338E-03   -0.20395E-04  2120   0.186E-01    0.860E-02
DAV:   9    -0.783170851534E+02   -0.40954E-05   -0.35880E-05  2680   0.515E-02    0.909E-02
DAV:  10    -0.783170224887E+02    0.62665E-04   -0.12717E-06  1744   0.146E-02    0.155E-02
DAV:  11    -0.783170412406E+02   -0.18752E-04   -0.50383E-07  1624   0.884E-03    0.178E-02
DAV:  12    -0.783170314755E+02    0.97652E-05   -0.26054E-07  1464   0.689E-03    0.294E-03
DAV:  13    -0.783170302415E+02    0.12339E-05   -0.11315E-07  1392   0.406E-03
   1 F= -.78317030E+02 E0= -.78317030E+02  d E =-.816678E-18

NaGaBr3, as DFT relaxed it:
P21/m; a 6.664, b 10.887, c 8.270, α 90.0, β 91.0, γ 90.0
Na 2c 0.000 0.500 0.500
Na 2b 0.500 0.500 0.000
Ga 2e 0.032 0.750 0.035
Ga 2e 0.851 0.250 0.240
Br 4f 0.648 0.421 0.319
Br 2e 0.323 0.250 0.924
Br 4f 0.158 0.924 0.185
Br 2e 0.128 0.250 0.431
Na has 6 Br at 2.89–3.03 Å; Ga has 3 Br at 2.39–2.41 Å.

The relaxation of NaGaBr3 on the coarser k-mesh, printed by the script:
step   energy/eV  volume/Å³  force/(eV/Å)  pressure/GPa  cycles
   1  -239.06131    633.463        0.0498        -0.513      33
   2  -239.10108    620.876        0.0518        -0.305      10
   3   -239.1328    604.934        0.0201        -0.053      11
   4  -239.13415    599.837        0.0054          0.03      12

VASP's OSZICAR for NaGaBr3, on the final 4×3×2 k-mesh:
       N       E                     dE             d eps       ncg     rms          rms(c)
DAV:   1    -0.239192437604E+03   -0.23919E+03   -0.41414E+00  3480   0.117E+01    0.504E+00
DAV:   2    -0.239133513683E+03    0.58924E-01   -0.39251E-01  4328   0.655E+00    0.377E+00
DAV:   3    -0.239138017484E+03   -0.45038E-02   -0.15065E-01  5008   0.199E+00    0.274E+00
DAV:   4    -0.239137897742E+03    0.11974E-03   -0.35412E-02  5112   0.151E+00    0.526E-01
DAV:   5    -0.239135205595E+03    0.26921E-02   -0.20403E-02  4184   0.121E+00    0.149E+00
DAV:   6    -0.239135037886E+03    0.16771E-03   -0.38434E-03  4664   0.322E-01    0.118E+00
DAV:   7    -0.239134746644E+03    0.29124E-03   -0.56563E-04  4824   0.233E-01    0.101E+00
DAV:   8    -0.239134766690E+03   -0.20046E-04   -0.64813E-04  4256   0.441E-01    0.301E-01
DAV:   9    -0.239134496919E+03    0.26977E-03   -0.18799E-04  4000   0.191E-01    0.168E-01
DAV:  10    -0.239134308795E+03    0.18812E-03   -0.13781E-04  4016   0.194E-01    0.107E-01
DAV:  11    -0.239134233699E+03    0.75097E-04   -0.57191E-05  3880   0.769E-02    0.856E-02
DAV:  12    -0.239134234684E+03   -0.98528E-06   -0.15674E-05  3176   0.215E-02
   1 F= -.23913423E+03 E0= -.23913423E+03  d E =-.148393E-14

NaGaBr4, as DFT relaxed it:
Pnma; a 13.679, b 7.418, c 7.332, α 90.0, β 90.0, γ 90.0
Na 4c 0.154 0.750 0.548
Ga 4c 0.899 0.750 0.702
Br 4c 0.038 0.750 0.884
Br 4c 0.948 0.750 0.395
Br 8d 0.299 0.500 0.735
Na has 6 Br at 2.93–3.04 Å; Ga has 4 Br at 2.32–2.35 Å.

The relaxation of NaGaBr4 on the coarser k-mesh, printed by the script:
step   energy/eV  volume/Å³  force/(eV/Å)  pressure/GPa  cycles
   1  -295.96281    791.128        0.1281        -0.432      21
   2  -296.01134    775.406        0.1365        -0.259      10
   3   -296.0536    758.025        0.0791        -0.112      10
   4  -296.06585    740.705        0.0145          0.06      12
   5  -296.06682    744.003        0.0058         0.012      11

VASP's OSZICAR for NaGaBr4, on the final 3×3×2 k-mesh:
       N       E                     dE             d eps       ncg     rms          rms(c)
DAV:   1    -0.296184670853E+03   -0.29618E+03   -0.47257E+00  2336   0.119E+01    0.548E+00
DAV:   2    -0.296113540471E+03    0.71130E-01   -0.37600E-01  2824   0.644E+00    0.340E+00
DAV:   3    -0.296119092981E+03   -0.55525E-02   -0.17134E-01  3000   0.172E+00    0.249E+00
DAV:   4    -0.296119738426E+03   -0.64545E-03   -0.14752E-02  3576   0.349E-01    0.299E+00
DAV:   5    -0.296117491250E+03    0.22472E-02   -0.97869E-03  3048   0.772E-01    0.239E+00
DAV:   6    -0.296115924859E+03    0.15664E-02   -0.49107E-03  3752   0.188E-01    0.148E+00
DAV:   7    -0.296115664333E+03    0.26053E-03   -0.24450E-04  3176   0.697E-02    0.135E+00
DAV:   8    -0.296114698182E+03    0.96615E-03   -0.52268E-04  2976   0.116E-01    0.829E-01
DAV:   9    -0.296114155213E+03    0.54297E-03   -0.49776E-04  3016   0.762E-02    0.387E-01
DAV:  10    -0.296114381789E+03   -0.22658E-03   -0.43775E-05  2664   0.400E-02    0.535E-01
DAV:  11    -0.296113406643E+03    0.97515E-03   -0.15564E-04  2832   0.839E-02    0.285E-01
DAV:  12    -0.296114026758E+03   -0.62011E-03   -0.49663E-05  2448   0.465E-02    0.259E-01
DAV:  13    -0.296113866419E+03    0.16034E-03   -0.55426E-06  1792   0.155E-02    0.135E-01
DAV:  14    -0.296113769140E+03    0.97279E-04   -0.82104E-06  1792   0.930E-03    0.599E-02
DAV:  15    -0.296113725198E+03    0.43942E-04   -0.32803E-06  1792   0.878E-03    0.261E-02
DAV:  16    -0.296113706160E+03    0.19038E-04   -0.20109E-06  1784   0.729E-03    0.127E-02
DAV:  17    -0.296113701017E+03    0.51434E-05   -0.12812E-06  1752   0.736E-03
   1 F= -.29611370E+03 E0= -.29611370E+03  d E =-.504175E-13

GaBr3, as DFT relaxed it:
P21/c; a 8.802, b 5.547, c 10.922, α 90.0, β 107.8, γ 90.0
Ga 4e 0.798 0.999 0.950
Br 4e 0.669 0.251 0.788
Br 4e 0.669 0.746 0.048
Br 4e 0.999 0.227 0.117
Ga has 4 Br at 2.27–2.47 Å.

The relaxation of GaBr3 on the coarser k-mesh, printed by the script:
step   energy/eV  volume/Å³  force/(eV/Å)  pressure/GPa  cycles
   1  -215.11084    569.164        0.2337        -0.574      15
   2  -215.15572    557.854         0.243         -0.49      12
   3  -215.22809    539.008        0.1944        -0.338      12
   4  -215.27837    516.343        0.0931        -0.062      15
   5  -215.28268    504.019        0.0295         0.042      12
   6  -215.28715    506.625        0.0235         0.038      11
   7  -215.28714    508.995        0.0125        -0.027      13
   8  -215.28789    507.712        0.0071         0.003      12

VASP's OSZICAR for GaBr3, on the final 4×3×3 k-mesh:
       N       E                     dE             d eps       ncg     rms          rms(c)
DAV:   1    -0.215343629822E+03   -0.21534E+03   -0.35813E+00  3920   0.140E+01    0.517E+00
DAV:   2    -0.215283002788E+03    0.60627E-01   -0.33544E-01  4120   0.742E+00    0.334E+00
DAV:   3    -0.215293001741E+03   -0.99990E-02   -0.12218E-01  4868   0.216E+00    0.268E+00
DAV:   4    -0.215292050201E+03    0.95154E-03   -0.10188E-02  4248   0.405E-01    0.382E+00
DAV:   5    -0.215290203570E+03    0.18466E-02   -0.21677E-02  4544   0.121E+00    0.138E+00
DAV:   6    -0.215289118416E+03    0.10852E-02   -0.16035E-03  4060   0.155E-01    0.599E-01
DAV:   7    -0.215288866109E+03    0.25231E-03   -0.22557E-04  4784   0.881E-02    0.384E-01
DAV:   8    -0.215288518552E+03    0.34756E-03   -0.63331E-05  3972   0.416E-02    0.599E-02
DAV:   9    -0.215288552730E+03   -0.34177E-04   -0.56688E-06  2804   0.162E-02    0.945E-02
DAV:  10    -0.215288385701E+03    0.16703E-03   -0.38632E-06  2448   0.278E-02    0.510E-02
DAV:  11    -0.215288450357E+03   -0.64656E-04   -0.31228E-06  2416   0.112E-02    0.869E-03
DAV:  12    -0.215288434520E+03    0.15837E-04   -0.89691E-07  2124   0.652E-03    0.386E-03
DAV:  13    -0.215288433692E+03    0.82787E-06   -0.56188E-07  2088   0.731E-03
   1 F= -.21528843E+03 E0= -.21528843E+03  d E =-.412346E-15

CuBr, as DFT relaxed it:
F-43m; a 5.619, b 5.619, c 5.619, α 90.0, β 90.0, γ 90.0
Cu 4c 0.250 0.250 0.250
Br 4a 0.000 0.000 0.000
Cu has 4 Br at 2.43 Å.

The relaxation of CuBr on the coarser k-mesh, printed by the script:
step  energy/eV  volume/Å³  force/(eV/Å)  pressure/GPa  cycles
   1  -24.21786     45.016             0        -0.831       8
   2  -24.21923     44.122             0         0.186      11
   3  -24.21941     44.352             0         -0.08      12

VASP's OSZICAR for CuBr, on the final 7×7×7 k-mesh:
       N       E                     dE             d eps       ncg     rms          rms(c)
DAV:   1    -0.243062870840E+02   -0.24306E+02   -0.97972E-01  1376   0.703E+00    0.316E+00
DAV:   2    -0.242515589854E+02    0.54728E-01   -0.11504E+00  1760   0.106E+01    0.178E+00
DAV:   3    -0.242238955549E+02    0.27663E-01   -0.19943E-01  1664   0.385E+00    0.196E-01
DAV:   4    -0.242239506082E+02   -0.55053E-04   -0.36084E-03  1632   0.419E-01    0.136E-01
DAV:   5    -0.242240586434E+02   -0.10804E-03   -0.16281E-04  1712   0.946E-02    0.448E-02
DAV:   6    -0.242240752971E+02   -0.16654E-04   -0.78681E-05  1616   0.731E-02    0.422E-03
DAV:   7    -0.242240756427E+02   -0.34560E-06   -0.13890E-06  1632   0.645E-03
   1 F= -.24224076E+02 E0= -.24224076E+02  d E =-.643109E-11

Ga, as DFT relaxed it:
Cmce; a 4.426, b 7.563, c 4.526, α 90.0, β 90.0, γ 90.0
Ga 8f 0.500 0.845 0.414
Ga has 7 neighbours at 2.48–2.75 Å.

The relaxation of Ga on the coarser k-mesh, printed by the script:
step  energy/eV  volume/Å³  force/(eV/Å)  pressure/GPa  cycles
   1  -43.91429     76.688        0.1062        -0.796      14
   2  -43.91653     75.164        0.1001         0.557      10
   3   -43.9208     75.692        0.0376          0.06      11
   4   -43.9229      75.76          0.01         0.018      10

VASP's OSZICAR for Ga, on the final 9×9×7 k-mesh:
       N       E                     dE             d eps       ncg     rms          rms(c)
DAV:   1    -0.439208175540E+02   -0.43921E+02   -0.16161E+00 12280   0.102E+01    0.648E+00
DAV:   2    -0.439019580670E+02    0.18859E-01   -0.13839E-01 11864   0.530E+00    0.517E+00
DAV:   3    -0.439138539950E+02   -0.11896E-01   -0.66455E-02 12048   0.217E+00    0.347E+00
DAV:   4    -0.439611155400E+02   -0.47262E-01   -0.68849E-02 11216   0.229E+00    0.165E+01
DAV:   5    -0.439122265124E+02    0.48889E-01   -0.34748E-02 11720   0.101E+00    0.320E+00
DAV:   6    -0.439116368234E+02    0.58969E-03   -0.15394E-03  9960   0.174E-01    0.212E+00
DAV:   7    -0.439110920569E+02    0.54477E-03   -0.49591E-05 10832   0.429E-02    0.130E+00
DAV:   8    -0.439107227739E+02    0.36928E-03   -0.10029E-05 10784   0.406E-02    0.674E-01
DAV:   9    -0.439104579134E+02    0.26486E-03   -0.49104E-06  8544   0.153E-02    0.109E-01
DAV:  10    -0.439104217662E+02    0.36147E-04   -0.74129E-07  8208   0.619E-03    0.213E-02
DAV:  11    -0.439104111071E+02    0.10659E-04   -0.76688E-08  7560   0.284E-03    0.477E-03
DAV:  12    -0.439104122813E+02   -0.11742E-05   -0.29084E-08  6184   0.177E-03
   1 F= -.43910412E+02 E0= -.43908278E+02  d E =-.426816E-02

The lowest states of the two searches for GaCuBr2, in the potential:
group  atoms  Å³/atom  meV/atom
C2/m       8    24.43       0.0
C2/m       8    24.41       0.0
P1        32    24.57       4.3
P1        32    24.59       5.9
P1        24    24.65       6.3
P-1        8    25.34       6.4
P1        24    24.67       9.0
P1        24    24.64      10.4
P1        24    24.65      10.4
P1        24    24.71      10.7
P1        32    24.57      11.5
P1        16    24.75      12.4

The lowest of them:
P-1; a 3.746, b 6.315, c 8.849, α 87.2, β 77.8, γ 72.8
Ga 2i 0.291 0.216 0.703
Cu 2i 0.456 0.161 0.425
Br 2i 0.312 0.774 0.100
Br 2i 0.072 0.655 0.702
Ga has 3 Br at 2.53–2.65 Å; Cu has 2 Br at 2.44 Å; Cu–Cu contacts of 2.36 Å.

The lowest states of the two searches for Ga3Cu4Br7, in the potential:
group  atoms  Å³/atom  meV/atom
P1        28    24.68       0.0
P1        28    25.40       1.0
P1        28    25.22       3.1
P1        28    25.07       3.7
P1        14    24.77       4.1
P1        28    25.21       4.3
P1        14    24.68       4.4
P1        28    25.31       4.5
P1        14    24.43       5.2
P1        28    24.74       5.4
P1        28    24.47       6.5
P1        14    24.53       6.5

The lowest of them:
P1; a 9.640, b 9.825, c 9.948, α 61.5, β 89.9, γ 61.0
Ga 0.591 0.548 0.324
Ga 0.275 0.161 0.944
Ga 0.706 0.820 0.072
Ga 0.365 0.457 0.704
Ga 0.939 0.563 0.555
Ga 0.103 0.845 0.316
Cu 0.045 0.370 0.454
Cu 0.657 0.026 0.159
Cu 0.165 0.676 0.187
Cu 0.557 0.818 0.284
Cu 0.335 0.948 0.862
Cu 0.199 0.512 0.473
Cu 0.815 0.176 0.741
Cu 0.391 0.199 0.708
Br 0.834 0.134 0.167
Br 0.872 0.246 0.476
Br 0.382 0.339 0.002
Br 0.452 0.392 0.325
Br 0.975 0.445 0.842
Br 0.007 0.549 0.158
Br 0.612 0.464 0.717
Br 0.606 0.650 0.010
Br 0.147 0.786 0.607
Br 0.101 0.928 0.923
Br 0.682 0.862 0.468
Br 0.699 0.989 0.781
Br 0.251 0.027 0.241
Br 0.315 0.080 0.575
Ga has 2 or 3 Br at 2.42–2.82 Å; Cu has 2 to 4 Br at 2.39–3.41 Å; Ga–Cu contacts of 2.33–2.41 Å; Cu–Cu contacts of 2.44–2.48 Å.

The lowest states of the two searches for NaGaCuBr3, in the potential:
group  atoms  Å³/atom  meV/atom
P21/c     24    26.50       0.0
P-1       36    26.92       4.6
P21/c     48    27.10       6.5
P-1       24    27.04       6.6
P-1       24    27.27       7.4
Pnma      24    26.29       9.1
Pnma      24    26.29       9.1
Pm        24    26.20      14.2
P1        48    25.99      15.3
Pm        24    26.16      15.8
C2/m      12    25.71      18.2
Pnma      24    25.54      20.5

The lowest of them:
P21/c; a 9.112, b 8.587, c 8.264, α 90.0, β 100.4, γ 90.0
Na 4e 0.472 0.245 0.484
Ga 4e 0.847 0.018 0.267
Cu 4e 0.008 0.137 0.513
Br 4e 0.786 0.228 0.620
Br 4e 0.171 0.356 0.500
Br 4e 0.559 0.986 0.266
Na has 6 Br at 2.88–3.27 Å; Ga has 3 Br at 2.51–2.64 Å; Cu has 2 Br at 2.41–2.48 Å; Cu–Cu contacts of 2.36 Å.

The lowest states of the two searches for LiGaCuBr3, in the potential:
group  atoms  Å³/atom  meV/atom
P1        48    23.24       0.0
P1        48    23.32       1.5
P-1       12    23.63       2.1
P1        48    23.27       2.9
P1        48    23.44       5.2
P1        48    23.31       5.7
P1        48    23.25       6.6
P1        24    24.41       8.3
P1        24    24.04       9.2
P1        24    24.05      10.6
P21/m     12    25.40      11.7
Pnma      24    23.27      13.0

The lowest of them:
P1; a 7.982, b 10.246, c 14.179, α 90.0, β 74.1, γ 90.0
Li 0.501 0.505 0.024
Li 0.527 0.009 0.996
Li 0.018 0.498 0.507
Li 0.030 0.994 0.486
Li 0.017 0.507 0.022
Li 0.020 0.006 0.992
Li 0.531 0.476 0.511
Li 0.521 0.013 0.504
Ga 0.378 0.744 0.330
Ga 0.172 0.198 0.190
Ga 0.881 0.656 0.785
Ga 0.141 0.228 0.725
Ga 0.887 0.748 0.272
Ga 0.653 0.229 0.228
Ga 0.367 0.701 0.841
Ga 0.660 0.253 0.728
Cu 0.134 0.412 0.271
Cu 0.236 0.235 0.356
Cu 0.357 0.720 0.665
Cu 0.878 0.882 0.754
Cu 0.610 0.751 0.181
Cu 0.931 0.238 0.349
Cu 0.645 0.742 0.708
Cu 0.412 0.911 0.751
Br 0.061 0.744 0.439
Br 0.467 0.251 0.071
Br 0.188 0.576 0.151
Br 0.341 0.455 0.381
Br 0.194 0.967 0.147
Br 0.353 0.029 0.376
Br 0.061 0.748 0.940
Br 0.002 0.241 0.537
Br 0.157 0.546 0.662
Br 0.824 0.455 0.879
Br 0.186 0.940 0.652
Br 0.828 0.057 0.873
Br 0.521 0.739 0.484
Br 0.997 0.251 0.070
Br 0.703 0.536 0.139
Br 0.820 0.459 0.372
Br 0.710 0.961 0.129
Br 0.815 0.026 0.372
Br 0.516 0.753 0.970
Br 0.472 0.244 0.579
Br 0.714 0.527 0.634
Br 0.338 0.466 0.879
Br 0.718 0.962 0.633
Br 0.337 0.076 0.871
Li has 5 or 6 Br at 2.55–3.01 Å; Ga has 2 to 8 Br at 2.43–3.57 Å (uncounted ones from 3.09); Cu has 2 or 3 Br at 2.34–2.73 Å; Cu–Cu contacts of 2.41–2.49 Å; Ga–Cu contacts of 2.36–2.40 Å.

The lowest states of the two searches for Na2GaCuBr4, in the potential:
group  atoms  Å³/atom  meV/atom
Cm        16    25.60       0.0
P-1       32    25.57       0.1
Pm        32    25.61       0.8
C2/m      32    25.59       1.2
Cm        16    25.63       1.9
P21/c     32    26.76       4.7
P21/c     32    26.76       4.7
Cmc21     48    26.66       6.2
Cmc21     16    26.31       7.5
P1        48    26.50       7.7
P1        48    26.55       8.7
P1        48    26.54       9.7

The lowest of them:
P1; a 4.133, b 7.213, c 14.478, α 82.4, β 90.0, γ 73.4
Na 0.854 0.239 0.318
Na 0.592 0.764 0.433
Na 0.344 0.259 0.559
Na 0.102 0.744 0.192
Ga 0.106 0.736 0.730
Ga 0.341 0.270 0.019
Cu 0.606 0.736 0.993
Cu 0.840 0.269 0.758
Br 0.972 0.005 0.505
Br 0.223 0.501 0.375
Br 0.475 0.998 0.246
Br 0.735 0.478 0.134
Br 0.012 0.923 0.992
Br 0.721 0.504 0.875
Br 0.433 0.082 0.759
Br 0.712 0.525 0.617
Na has 6 Br at 2.89–2.98 Å; Ga has 7 Br at 3.12–3.55 Å; Cu has 4 Br at 2.43–2.51 Å.

The lowest states of the two searches for Na4Ga3Cu4Br11, in the potential:
group  atoms  Å³/atom  meV/atom
P1        22    26.41       0.0
P1        22    26.04       0.0
P1        22    26.02       0.6
P1        22    25.86       1.0
P1        22    26.21       1.3
P1        44    26.47       4.7
P1        44    25.36      12.7
P1        44    25.38      12.7
P1        22    26.42      15.9
P1        44    25.68      15.9
P1        22    25.77      16.0
P1        44    25.48      17.7

The lowest of them:
P1; a 7.861, b 9.258, c 9.636, α 103.2, β 110.2, γ 107.8
Na 0.774 0.469 0.466
Na 0.765 0.136 0.095
Na 0.632 0.622 0.974
Na 0.209 0.945 0.932
Ga 0.807 0.101 0.648
Ga 0.249 0.709 0.283
Ga 0.445 0.185 0.634
Cu 0.465 0.005 0.418
Cu 0.464 0.883 0.598
Cu 0.675 0.844 0.427
Cu 0.150 0.918 0.447
Br 0.861 0.929 0.260
Br 0.470 0.824 0.821
Br 0.495 0.143 0.247
Br 0.998 0.158 0.927
Br 0.526 0.454 0.625
Br 0.046 0.663 0.007
Br 0.496 0.264 0.907
Br 0.456 0.563 0.225
Br 0.973 0.819 0.600
Br 0.034 0.326 0.632
Br 0.021 0.481 0.305
Na has 6 Br at 2.80–3.27 Å; Ga has 2 or 3 Br at 2.37–2.53 Å; Cu has 1 to 3 Br at 2.33–2.63 Å; Cu–Cu contacts of 2.27–2.49 Å.

The lowest states of the two searches for GaCuBr4, in the potential:
group  atoms  Å³/atom  meV/atom
I-4        6    27.93       0.0
I-4        6    27.92       0.0
P-42c     12    28.09       0.4
P-42c     12    28.08       0.4
I-42m      6    27.55       0.8
I-42m      6    27.59       0.8
Pbcn      24    27.55       0.9
Pbcn      24    27.56       0.9
P2        24    27.56       0.9
P2        24    27.56       0.9
I41/a     12    27.57       1.1
I41/a     12    27.54       1.1

The lowest of them:
I-4; a 5.615, b 5.615, c 10.630, α 90.0, β 90.0, γ 90.0
Ga 2b 0.500 0.500 0.000
Cu 2c 0.000 0.500 0.250
Br 8g 0.748 0.233 0.376
Ga has 4 Br at 2.34 Å; Cu has 4 Br at 2.46 Å.

The lowest states of the two searches for NaGaBr3, in the potential:
group  atoms  Å³/atom  meV/atom
P21/m     20    30.16       0.0
P21/m     20    30.16       0.0
Pmn21     20    30.39       2.8
P21/m     20    29.21       5.4
P21/m     20    29.66       6.6
P-1       10    30.51       7.6
C2/m      10    30.35       7.7
C2/m      10    30.36       7.7
P-1       10    30.66       8.9
P-1       10    30.66       8.9
C2/m      30    30.93       9.1
P1        20    29.37      10.6

The lowest of them:
P21/m; a 6.648, b 10.907, c 8.320, α 90.0, β 90.9, γ 90.0
Na 2c 0.000 0.500 0.500
Na 2b 0.500 0.500 0.000
Ga 2e 0.968 0.750 0.963
Ga 2e 0.147 0.250 0.763
Br 4f 0.350 0.420 0.684
Br 2e 0.679 0.250 0.079
Br 4f 0.842 0.923 0.815
Br 2e 0.873 0.250 0.573
Na has 6 Br at 2.89–3.04 Å; Ga has 3 Br at 2.38–2.40 Å.
